# The linear electro-optic effect: Ba2Ge3Br16, polymorph S1

The nominal charges in Ba2Ge3Br16 are Ba +2, Ge +4 and Br -1.

The modes are from r²SCAN+rVV10, and the response to a field from r²SCAN, in our DFT code.

A field changes the inverse of ε∞ by r times the field, which is the linear electro-optic effect. In a field too fast for the crystal to change its shape, r has two parts. The electrons' is −4d/n⁴ along a principal axis, from the second-harmonic tensor d that was calculated with the piezoelectricity. In pm/V, with the light's pairs xx, yy, zz, yz, xz and xy as rows and the field along x, y and z as columns, it is:

```
-0.015  -0.005   0.509
-0.015  -0.003  -0.723
-0.037   0.003  -0.107
 0.057  -0.672   0.004
 0.501   0.055  -0.030
-0.005  -0.006   0.059
```

The ions' part comes from modes that both carry a dipole p and have a Raman tensor R. A field E moves the mode by p·E/ω², which changes ε∞ by 4πR/V times that. The dipoles and tensors are those calculated for the infrared and Raman spectra. Each mode gives the following to r₂₃, the largest entry of the whole, and to its own largest entry, in pm/V:

| cm⁻¹ | Symmetry | Size of p (e/√amu) | Size of R (Å²/√amu) | To r₂₃ | Its largest |
| --- | --- | --- | --- | --- | --- |
| 11.5 | A | 0.0052 | 0.228 | -0.0004 | 0.1356 |
| 14.2 | A | 0.0053 | 0.417 | -0.0001 | 0.1657 |
| 18.1 | A | 0.0019 | 0.519 | -0.0023 | 0.0374 |
| 20.6 | A | 0.0087 | 0.250 | -0.0040 | 0.0655 |
| 24.6 | A | 0.0113 | 0.161 | 0.0001 | 0.0416 |
| 25.2 | A | 0.0150 | 0.557 | -0.0078 | 0.1765 |
| 26.4 | A | 0.0274 | 0.511 | 0.0332 | 0.2667 |
| 26.9 | A | 0.0048 | 0.108 | -0.0027 | 0.0070 |
| 27.1 | A | 0.0098 | 0.053 | 0.0004 | 0.0058 |
| 27.7 | A | 0.0087 | 0.329 | 0.0302 | 0.0434 |
| 28.7 | A | 0.0054 | 0.168 | -0.0018 | 0.0094 |
| 29.7 | A | 0.0141 | 0.281 | 0.0083 | 0.0531 |
| 31.2 | A | 0.0115 | 0.312 | -0.0249 | 0.0491 |
| 31.3 | A | 0.0054 | 0.874 | 0.0078 | 0.0672 |
| 31.7 | A | 0.0151 | 0.273 | -0.0061 | 0.0426 |
| 32.5 | A | 0.0122 | 0.135 | -0.0068 | 0.0163 |
| 33.1 | A | 0.0131 | 0.250 | -0.0246 | 0.0246 |
| 33.9 | A | 0.0051 | 0.134 | -0.0036 | 0.0059 |
| 34.2 | A | 0.0150 | 0.172 | -0.0032 | 0.0260 |
| 35.9 | A | 0.0042 | 0.672 | 0.0062 | 0.0201 |
| 36.3 | A | 0.0044 | 0.198 | 0.0025 | 0.0044 |
| 37.2 | A | 0.0168 | 0.380 | 0.0036 | 0.0549 |
| 37.5 | A | 0.0077 | 0.239 | 0.0025 | 0.0111 |
| 38.0 | A | 0.0059 | 0.498 | 0.0018 | 0.0186 |
| 38.6 | A | 0.0111 | 0.289 | -0.0023 | 0.0226 |
| 39.0 | A | 0.0095 | 0.252 | 0.0080 | 0.0100 |
| 39.6 | A | 0.0100 | 0.143 | 0.0001 | 0.0083 |
| 41.5 | A | 0.0129 | 0.068 | -0.0055 | 0.0055 |
| 42.0 | A | 0.0134 | 0.116 | -0.0057 | 0.0087 |
| 42.9 | A | 0.0167 | 0.193 | -0.0019 | 0.0193 |
| 44.2 | A | 0.0128 | 0.127 | 0.0011 | 0.0075 |
| 45.8 | A | 0.0219 | 0.112 | 0.0002 | 0.0159 |
| 48.3 | A | 0.0267 | 0.208 | 0.0001 | 0.0284 |
| 48.9 | A | 0.0236 | 0.278 | -0.0011 | 0.0262 |
| 51.4 | A | 0.0464 | 0.115 | 0.0003 | 0.0283 |
| 53.5 | A | 0.0044 | 2.466 | 0.0003 | 0.0446 |
| 55.8 | A | 0.0311 | 0.278 | 0.0000 | 0.0341 |
| 56.3 | A | 0.0254 | 0.317 | -0.0001 | 0.0340 |
| 57.6 | A | 0.0084 | 0.382 | -0.0002 | 0.0122 |
| 61.3 | A | 0.0022 | 0.559 | 0.0000 | 0.0051 |
| 62.6 | A | 0.0716 | 0.061 | 0.0000 | 0.0188 |
| 65.4 | A | 0.0013 | 1.428 | 0.0001 | 0.0043 |
| 69.1 | A | 0.0019 | 0.942 | -0.0004 | 0.0050 |
| 69.3 | A | 0.0029 | 0.917 | 0.0002 | 0.0071 |
| 72.2 | A | 0.0199 | 0.415 | 0.0001 | 0.0227 |
| 72.8 | A | 0.0379 | 1.033 | -0.0008 | 0.1083 |
| 74.6 | A | 0.0024 | 0.073 | -0.0001 | 0.0004 |
| 74.8 | A | 0.0449 | 1.033 | 0.0008 | 0.1109 |
| 77.5 | A | 0.0130 | 0.428 | 0.0000 | 0.0133 |
| 78.9 | A | 0.0668 | 1.211 | 0.0109 | 0.1255 |
| 79.1 | A | 0.1727 | 0.432 | -0.0231 | 0.1212 |
| 79.7 | A | 0.1558 | 0.441 | 0.0034 | 0.0902 |
| 79.7 | A | 0.0626 | 0.881 | 0.0004 | 0.0743 |
| 81.3 | A | 0.0202 | 0.298 | 0.0003 | 0.0087 |
| 82.5 | A | 0.0055 | 1.021 | 0.0000 | 0.0098 |
| 83.2 | A | 0.1301 | 0.097 | -0.0010 | 0.0269 |
| 83.6 | A | 0.0141 | 0.653 | 0.0019 | 0.0158 |
| 84.3 | A | 0.0226 | 0.939 | -0.0013 | 0.0329 |
| 85.6 | A | 0.0399 | 1.834 | -0.0012 | 0.1376 |
| 86.0 | A | 0.0475 | 1.245 | -0.0119 | 0.1328 |
| 86.6 | A | 0.0231 | 0.387 | 0.0059 | 0.0124 |
| 87.6 | A | 0.2088 | 1.578 | 0.0227 | 0.8063 |
| 89.7 | A | 0.3193 | 1.079 | -0.0365 | 0.6984 |
| 89.9 | A | 0.0274 | 0.330 | 0.0000 | 0.0153 |
| 91.3 | A | 0.0620 | 0.449 | -0.0092 | 0.0319 |
| 93.8 | A | 0.0456 | 2.186 | 0.0448 | 0.1198 |
| 98.9 | A | 0.0055 | 1.645 | -0.0020 | 0.0101 |
| 99.5 | A | 0.0015 | 0.737 | 0.0001 | 0.0010 |
| 104.4 | A | 0.1099 | 0.118 | 0.0000 | 0.0170 |
| 105.3 | A | 0.1501 | 0.635 | -0.0330 | 0.1066 |
| 106.6 | A | 0.1298 | 1.995 | 0.0011 | 0.2934 |
| 107.1 | A | 0.1877 | 1.323 | -0.0008 | 0.2272 |
| 107.2 | A | 0.2886 | 2.129 | -0.0050 | 0.7368 |
| 108.4 | A | 0.0472 | 2.311 | -0.0038 | 0.0940 |
| 108.8 | A | 0.0874 | 4.822 | 0.0148 | 0.5058 |
| 109.2 | A | 0.0502 | 2.642 | 0.0040 | 0.0905 |
| 109.6 | A | 0.0356 | 0.472 | -0.0027 | 0.0204 |
| 109.9 | A | 0.1635 | 0.484 | -0.0007 | 0.0802 |
| 110.8 | A | 0.1471 | 0.972 | -0.1310 | 0.1310 |
| 111.0 | A | 0.1749 | 0.979 | -0.2029 | 0.2029 |
| 111.2 | A | 0.1129 | 1.189 | -0.1656 | 0.1656 |
| 111.7 | A | 0.0459 | 0.950 | -0.0006 | 0.0528 |
| 112.1 | A | 0.0373 | 0.736 | 0.0038 | 0.0236 |
| 112.9 | A | 0.1699 | 0.210 | 0.0000 | 0.0370 |
| 113.1 | A | 0.0309 | 0.390 | 0.0040 | 0.0126 |
| 114.0 | A | 0.0256 | 0.156 | 0.0001 | 0.0048 |
| 117.2 | A | 0.3039 | 0.877 | 0.1860 | 0.1860 |
| 118.5 | A | 0.0863 | 0.258 | -0.0059 | 0.0149 |
| 119.0 | A | 0.2743 | 1.339 | -0.3542 | 0.3542 |
| 119.2 | A | 0.0332 | 0.468 | -0.0042 | 0.0100 |
| 119.8 | A | 0.1827 | 1.304 | 0.1541 | 0.2144 |
| 125.4 | A | 0.4780 | 0.221 | 0.0528 | 0.0949 |
| 126.0 | A | 0.5520 | 0.018 | 0.0001 | 0.0103 |
| 128.7 | A | 0.0076 | 1.307 | 0.0001 | 0.0079 |
| 132.0 | A | 0.0059 | 0.582 | 0.0000 | 0.0018 |
| 132.8 | A | 0.0196 | 1.765 | -0.0029 | 0.0350 |
| 133.3 | A | 0.0792 | 0.385 | -0.0001 | 0.0318 |
| 135.7 | A | 0.3624 | 0.057 | 0.0114 | 0.0187 |
| 138.6 | A | 0.0083 | 0.352 | 0.0001 | 0.0021 |
| 220.2 | A | 0.0315 | 1.793 | -0.0019 | 0.0136 |
| 220.7 | A | 0.1095 | 8.987 | -0.1341 | 0.2730 |
| 221.6 | A | 0.0284 | 1.456 | 0.0000 | 0.0130 |
| 222.0 | A | 0.0730 | 10.364 | 0.1032 | 0.1979 |
| 225.5 | A | 0.0071 | 0.728 | 0.0012 | 0.0014 |
| 225.7 | A | 0.0353 | 5.347 | 0.0415 | 0.0550 |
| 306.4 | A | 0.7231 | 0.550 | 0.0040 | 0.0348 |
| 308.0 | A | 0.0810 | 0.651 | 0.0003 | 0.0055 |
| 309.1 | A | 0.2394 | 5.039 | 0.0145 | 0.1331 |
| 310.2 | A | 0.1331 | 0.917 | -0.0002 | 0.0159 |
| 311.2 | A | 0.5229 | 1.642 | 0.0004 | 0.1305 |
| 311.9 | A | 0.5841 | 2.914 | -0.0027 | 0.2476 |
| 314.7 | A | 0.1413 | 0.691 | -0.0001 | 0.0088 |
| 315.5 | A | 0.0876 | 0.263 | 0.0008 | 0.0024 |
| 316.1 | A | 0.4519 | 1.058 | 0.0030 | 0.0524 |
| 319.5 | A | 0.3068 | 0.388 | 0.0190 | 0.0190 |
| 320.1 | A | 0.1437 | 0.621 | 0.0063 | 0.0140 |
| 320.3 | A | 0.1838 | 0.392 | 0.0077 | 0.0084 |
| 321.3 | A | 0.5925 | 1.092 | 0.0941 | 0.0941 |
| 321.7 | A | 0.0543 | 0.162 | 0.0009 | 0.0009 |
| 326.7 | A | 0.0344 | 0.707 | 0.0000 | 0.0033 |
| 328.2 | A | 0.0385 | 0.660 | 0.0000 | 0.0036 |
| 329.8 | A | 0.2129 | 3.691 | -0.0355 | 0.0993 |
| 332.9 | A | 0.1400 | 5.394 | 0.0383 | 0.0957 |

Together with the electrons' part, the tensor at zero strain is:

```
-0.077  -0.015   0.771
 0.012   0.000  -1.037
-0.056   0.002  -0.101
 0.068  -1.008  -0.002
 0.737   0.091  -0.039
-0.011  -0.019   0.081
```

So r₂₃ is -0.723 from the electrons plus -0.314 from the ions, or -1.037 pm/V. The estimate for d gives an error of 0.005, an error of 0.311 Å² in each atom's Raman slopes 0.048, the tests of the frequencies 0.001 and the error of ε∞ 0.003, which is 0.048 in quadrature. A slow field also strains the crystal, which adds a part that isn't included. The light's frequency is taken as zero.

The error bars are numerical, and rounded up. They leave out the functional's own error, which is usually the larger, and all effects of temperature.
